# Inelastic neutron scattering: Zn4HI7, polymorph S1

The nominal charges in Zn4HI7 are Zn +2, H -1 and I -1.

Inelastic neutron scattering of polymorph S1: peaks of a powder's coherent one-phonon spectrum at 20 K, from the learned potential's phonons, averaged over Q from 2 to 10 1/Å
A peak is a bin, 1.30 meV wide, that stands over three combined standard errors above the dip between it and any higher one. The search starts after the first bin that lies wholly above 0.1 THz, and at most the ten highest are listed.
| Energy (meV) | THz | S (fm² per meV and atom) | Standard error of S over ten batches of directions |
| --- | --- | --- | --- |
| 5.9 | 1.42 | 0.3534 | ±0.0062 |
| 15.0 | 3.62 | 0.0548 | ±0.0014 |
| 22.8 | 5.51 | 0.0838 | ±0.0013 |
| 46.2 | 11.18 | 0.0151 | ±0.0007 |
| 63.2 | 15.28 | 0.0065 | ±0.0006 |
| 146.5 | 35.43 | 0.0207 | ±0.0008 |
| 201.2 | 48.66 | 0.0038 | ±0.0003 |
| 220.8 | 53.38 | 0.0074 | ±0.0006 |

Limits and warnings
The bars cover the sampling alone. Incoherent scattering, absorption, scattering by several phonons and the modes' widths are left out, as is which Q and E an instrument can reach.
With the force constants interpolated between the supercell's own wave vectors, S1 has imaginary modes down to 0.16i THz, which are left out of any sum that meets them. At q = (1/5, 0, 1/5) in the conventional cell's reciprocal axes, interpolation gives 0.15i THz, and a supercell that holds that wave vector gives 0.43 THz. So that mode is an artefact of the interpolation.
In S1 43% of the rms force at 600 K isn't harmonic, so its values at that temperature and above are rough.
No separate long-range electric term is added to the phonons, so the splitting of longitudinal from transverse optical modes is missing at Γ and rough near it.
Ordinary hydrogen scatters mostly incoherently, so a measured spectrum would follow its own motion instead.

Wall time and hardware
The phonons, the pair distributions and the neutron spectra together, in the learned potential, for S1 (24 atoms in the cell): 10 s on one H100 and 20 CPU cores, both shared with up to five other calculations.
